# A search for the first reaction for S15: Y2Ti3Pb3H30

Its self-consistent runs, the preliminary ones and those for corrections included. Energies and band edges depend on the cutoff and k-points, and different programs and functionals share no zero
| Program | Functional | Cutoff (eV) | Cell | Å³/atom | k-points | Energy (eV) | Pressure (GPa) | Largest force (eV/Å) |
| --- | --- | --- | --- | --- | --- | --- | --- | --- |
| VASP | r2scan+rvv10 (spin) | 500 | H2 | 11.780 | 30 | −6.81535 |  | 0.0908 |
| VASP | r2scan+rvv10 | 600 | H2 | 12.342 | 18 | −6.82594 | −0.005 | 0.0026 |
| VASP | r2scan+rvv10 | 600 | H2 | 92.853 | 18 | −6.81724 | 0.263 | 0.1970 |
| VASP | r2scan+rvv10 | 600 | H2 | 10.020 | 6 | −6.82759 | 0.105 | 0.0569 |
| VASP | r2scan+rvv10 | 600 | H2 | 15.795 | 22 | −6.82385 | 0.030 | 0.0083 |
| VASP | r2scan+rvv10 | 600 | H2 | 11.696 | 18 | −6.82570 | −0.004 | 0.0037 |
| VASP | r2scan+rvv10 (spin) | 500 | Ti1H2 | 7.190 | 30 | −23.39856 |  | 0.0000 |
| VASP | r2scan+rvv10 | 600 | Ti1H2 | 7.049 | 40 | −23.42828 | −0.040 | 0.0000 |
| VASP | r2scan+rvv10 (spin) | 500 | Ti1H2 | 7.049 | 102 | −23.41273 |  | 0.0000 |
| VASP | r2scan+rvv10 | 500 | Ti1H2 | 7.049 | 102 | −23.41273 |  | 0.0000 |
| VASP | r2scan+rvv10 | 600 | Ti1H2 | 7.049 | 405 | −23.43035 | 0.011 | 0.0000 |
| VASP | r2scan+rvv10 (spin) | 500 | Y6H18 | 9.594 | 6 | −199.47806 |  | 0.0717 |
| VASP | r2scan+rvv10 | 600 | Y6H18 | 9.476 | 12 | −199.57973 | 0.034 | 0.0033 |
| VASP | r2scan+rvv10 | 600 | Y6H18 | 9.476 | 32 | −199.58255 | −0.078 | 0.0027 |
| VASP | r2scan+rvv10 (spin) | 500 | H4 | 16.113 | 15 | −13.61795 |  | 0.0800 |
| VASP | r2scan+rvv10 | 600 | H4 | 82.450 | 12 | −13.63370 | 0.179 | 0.0944 |
| VASP | r2scan+rvv10 (spin) | 500 | H4 | 13.946 | 24 | −13.63070 |  | 0.0919 |
| VASP | r2scan+rvv10 | 600 | H4 | 11.521 | 16 | −13.65657 | 0.006 | 0.0059 |
| VASP | r2scan+rvv10 | 600 | H4 | 12.553 | 18 | −13.65714 | 0.002 | 0.0015 |
| VASP | r2scan+rvv10 | 600 | H4 | 12.553 | 80 | −13.65718 | −0.217 | 0.0014 |
| VASP | r2scan+rvv10 | 600 | O1H2 | 650.000 | 1 | −15.06425 | −0.002 | 0.0013 |
| VASP | r2scan+rvv10 | 600 | O1H2 | 650.000 | 1 | −15.06426 | −0.002 | 0.0012 |
| VASP | r2scan+rvv10 (spin) | 500 | H24O12 | 7.553 | 6 | −189.25167 |  | 0.1471 |
| VASP | r2scan+rvv10 | 600 | H24O12 | 7.623 | 6 | −189.36404 | 0.038 | 0.0119 |
| VASP | r2scan+rvv10 | 600 | H24O12 | 7.623 | 16 | −189.36406 | −0.232 | 0.0119 |
| VASP | r2scan+rvv10 (spin) | 500 | H24O12 | 7.799 | 6 | −189.14530 |  | 0.1302 |
| VASP | r2scan+rvv10 | 600 | H24O12 | 7.701 | 6 | −189.29033 | 0.054 | 0.0072 |
| VASP | r2scan+rvv10 | 600 | H24O12 | 7.701 | 18 | −189.29000 | −0.189 | 0.0077 |
| VASP | r2scan+rvv10 (spin) | 500 | H8O4 | 6.227 | 12 | −63.04217 |  | 0.1829 |
| VASP | r2scan+rvv10 | 600 | H8O4 | 6.064 | 12 | −63.09340 | 0.126 | 0.0226 |
| VASP | r2scan+rvv10 | 600 | H8O4 | 6.064 | 40 | −63.09294 | −0.169 | 0.0225 |
| VASP | r2scan+rvv10 (spin) | 500 | H1O1Y1 | 12.135 | 10 | −36.87573 |  | 0.0000 |
| VASP | r2scan+rvv10 | 600 | H1O1Y1 | 12.168 | 10 | −36.87741 | −0.017 | 0.0000 |
| VASP | r2scan+rvv10 | 600 | H1O1Y1 | 12.168 | 29 | −36.87734 | −0.012 | 0.0000 |
